# A search under pressure: Tb2H5Cl

DFT here is VASP in r²SCAN+rVV10.

S1 at 5 GPa, as DFT relaxed it:
Cm; a 6.273, b 10.864, c 15.830, α 90.0, β 97.6, γ 90.0
Tb 4b 0.467 0.834 0.398
Tb 4b 0.604 0.834 0.807
Tb 2a 0.231 0.000 0.194
Tb 2a 0.371 0.000 0.604
Tb 4b 0.732 0.833 0.194
Tb 4b 0.367 0.335 0.604
Tb 2a 0.964 0.000 0.398
Tb 2a 0.101 0.000 0.807
H 4b 0.628 0.333 0.383
H 2a 0.301 0.000 0.463
H 2a 0.430 0.000 0.745
H 2a 0.710 0.000 0.630
H 4b 0.548 0.824 0.669
H 4b 0.529 0.849 0.539
H 4b 0.414 0.828 0.257
H 2a 0.768 0.000 0.802
H 2a 0.299 0.000 0.333
H 4b 0.569 0.333 0.207
H 4b 0.331 0.323 0.463
H 4b 0.408 0.340 0.745
H 4b 0.194 0.833 0.580
H 4b 0.261 0.833 0.782
H 4b 0.767 0.844 0.333
H 2a 0.641 0.000 0.424
H 2a 0.075 0.000 0.669
H 2a 0.982 0.000 0.539
H 2a 0.929 0.000 0.257
H 2a 0.573 0.000 0.219
Cl 2a 0.467 0.000 0.919
Cl 4b 0.362 0.835 0.082
Cl 4b 0.477 0.330 0.919
Cl 2a 0.857 0.000 0.081
Tb has 10 or 11 H/Cl at 2.08–2.75 Å.

VASP's OSZICAR for S1 at 5 GPa, and the stress from its OUTCAR, to which the script adds a correction for the finite basis (the Pulay stress):
       N       E                     dE             d eps       ncg     rms          rms(c)
DAV:   1    -0.560557689809E+03   -0.56056E+03   -0.73605E+00  4440   0.840E+00    0.450E+00
DAV:   2    -0.560556252602E+03    0.14372E-02   -0.20610E-01  5216   0.132E+00    0.310E+00
DAV:   3    -0.560537909357E+03    0.18343E-01   -0.94039E-02  5088   0.904E-01    0.581E-01
DAV:   4    -0.560539399848E+03   -0.14905E-02   -0.23765E-02  4712   0.401E-01    0.369E-01
DAV:   5    -0.560539056276E+03    0.34357E-03   -0.15750E-03  5096   0.126E-01    0.184E-01
DAV:   6    -0.560539172621E+03   -0.11635E-03   -0.93373E-04  4840   0.740E-02    0.349E-02
DAV:   7    -0.560539175929E+03   -0.33078E-05   -0.37586E-05  3664   0.191E-02
   1 F= -.56053918E+03 E0= -.56053918E+03  d E =-.152580E-27
  in kB      47.90142    47.90845    47.81264     0.00000    -0.00000    -0.00085
  external pressure =       47.87 kB  Pullay stress =        0.00 kB

S2 at 5 GPa, as DFT relaxed it:
P3; a 6.271, b 6.271, c 15.723, α 90.0, β 90.0, γ 120.0
Tb 3d 0.665 0.667 0.694
Tb 3d 0.667 0.000 0.305
Tb 3d 0.664 0.667 0.102
Tb 3d 0.664 0.997 0.897
H 3d 0.652 0.985 0.756
H 3d 0.644 0.979 0.167
H 1a 0.000 0.000 0.719
H 1a 0.000 0.000 0.294
H 3d 0.689 0.020 0.037
H 3d 0.685 0.666 0.832
H 1a 0.000 0.000 0.118
H 3d 0.636 0.666 0.961
H 1a 0.000 0.000 0.920
H 3d 0.679 0.668 0.243
H 1c 0.667 0.333 0.720
H 1c 0.667 0.333 0.292
H 1c 0.667 0.333 0.115
H 1c 0.667 0.333 0.920
H 1b 0.333 0.667 0.698
H 1b 0.333 0.667 0.279
H 1b 0.333 0.667 0.073
H 1b 0.333 0.667 0.868
Cl 3d 0.674 0.007 0.582
Cl 3d 0.662 0.666 0.417
Tb has 10 or 11 H/Cl at 2.08–2.75 Å.

VASP's OSZICAR for S2 at 5 GPa, and the stress from its OUTCAR, to which the script adds a correction for the finite basis (the Pulay stress):
       N       E                     dE             d eps       ncg     rms          rms(c)
DAV:   1    -0.560546337862E+03   -0.56055E+03   -0.73277E+00  2544   0.839E+00    0.450E+00
DAV:   2    -0.560545458927E+03    0.87894E-03   -0.20243E-01  2976   0.130E+00    0.310E+00
DAV:   3    -0.560527948129E+03    0.17511E-01   -0.93278E-02  2896   0.889E-01    0.552E-01
DAV:   4    -0.560529195063E+03   -0.12469E-02   -0.21860E-02  2688   0.388E-01    0.366E-01
DAV:   5    -0.560528868764E+03    0.32630E-03   -0.15679E-03  2936   0.123E-01    0.187E-01
DAV:   6    -0.560528975563E+03   -0.10680E-03   -0.84905E-04  2792   0.717E-02    0.372E-02
DAV:   7    -0.560528982587E+03   -0.70249E-05   -0.37506E-05  2368   0.202E-02
   1 F= -.56052898E+03 E0= -.56052898E+03  d E =-.197197E-13
  in kB      48.08560    48.08560    48.15397    -0.00000     0.00000     0.00000
  external pressure =       48.11 kB  Pullay stress =        0.00 kB

S13 at 5 GPa, as DFT relaxed it:
R3m; a 3.628, b 3.628, c 140.653, α 90.0, β 90.0, γ 120.0
Tb 3a 0.000 0.000 0.905
Tb 3a 0.667 0.333 0.927
Tb 3a 0.000 0.000 0.862
Tb 3a 0.667 0.333 0.840
Tb 3a 0.000 0.000 0.016
Tb 3a 0.333 0.667 0.039
Tb 3a 0.667 0.333 0.973
Tb 3a 0.000 0.000 0.950
Tb 3a 0.333 0.667 0.127
Tb 3a 0.667 0.333 0.150
Tb 3a 0.333 0.667 0.084
Tb 3a 0.000 0.000 0.062
H 3a 0.000 0.000 0.920
H 3a 0.333 0.667 0.912
H 3a 0.333 0.667 0.860
H 3a 0.000 0.000 0.847
H 3a 0.000 0.000 0.833
H 3a 0.333 0.667 0.930
H 3a 0.667 0.333 0.909
H 3a 0.000 0.000 0.934
H 3a 0.667 0.333 0.855
H 3a 0.333 0.667 0.839
H 3a 0.333 0.667 0.023
H 3a 0.000 0.000 0.031
H 3a 0.000 0.000 0.966
H 3a 0.667 0.333 0.957
H 3a 0.667 0.333 0.943
H 3a 0.667 0.333 0.039
H 3a 0.667 0.333 0.018
H 3a 0.000 0.000 0.046
H 3a 0.333 0.667 0.971
H 3a 0.333 0.667 0.950
H 3a 0.667 0.333 0.134
H 3a 0.333 0.667 0.143
H 3a 0.667 0.333 0.082
H 3a 0.333 0.667 0.069
H 3a 0.333 0.667 0.054
H 3a 0.000 0.000 0.151
H 3a 0.000 0.000 0.129
H 3a 0.333 0.667 0.157
H 3a 0.000 0.000 0.077
H 3a 0.667 0.333 0.061
Cl 3a 0.333 0.667 0.893
Cl 3a 0.667 0.333 0.875
Cl 3a 0.333 0.667 0.004
Cl 3a 0.000 0.000 0.985
Cl 3a 0.667 0.333 0.115
Cl 3a 0.000 0.000 0.097
Tb has 10 or 11 H/Cl at 2.09–2.73 Å.

VASP's OSZICAR for S13 at 5 GPa, and the stress from its OUTCAR, to which the script adds a correction for the finite basis (the Pulay stress):
       N       E                     dE             d eps       ncg     rms          rms(c)
DAV:   1    -0.560127680290E+03   -0.56013E+03   -0.14564E-04 10040   0.311E-02    0.539E-02
DAV:   2    -0.560129523807E+03   -0.18435E-02   -0.14375E-02 10792   0.411E-01    0.726E-02
DAV:   3    -0.560127845467E+03    0.16783E-02   -0.20024E-04  9720   0.240E-01    0.481E-02
DAV:   4    -0.560127611464E+03    0.23400E-03   -0.30267E-04  8616   0.629E-02    0.406E-02
DAV:   5    -0.560127518949E+03    0.92515E-04   -0.28802E-05  7656   0.311E-02    0.301E-02
DAV:   6    -0.560127516748E+03    0.22013E-05   -0.22811E-05  6568   0.119E-02
   1 F= -.56012752E+03 E0= -.56012706E+03  d E =-.912426E-03
  in kB      46.08287    46.08307    49.38679    -0.00000    -0.00000    -0.00002
  external pressure =       47.18 kB  Pullay stress =        0.00 kB

TbH2Cl at 5 GPa, as DFT relaxed it:
R-3m; a 3.639, b 3.639, c 27.661, α 90.0, β 90.0, γ 120.0
Tb 6c 0.000 0.000 0.109
H 6c 0.000 0.000 0.188
H 6c 0.333 0.667 0.118
Cl 6c 0.000 0.000 0.287
Tb has 10 H/Cl at 2.11–2.73 Å.

VASP's OSZICAR for TbH2Cl at 5 GPa, and the stress from its OUTCAR, to which the script adds a correction for the finite basis (the Pulay stress):
       N       E                     dE             d eps       ncg     rms          rms(c)
DAV:   1    -0.985425600019E+02   -0.98543E+02   -0.13833E+00  6712   0.754E+00    0.200E+00
DAV:   2    -0.985435808419E+02   -0.10208E-02   -0.79388E-02  7336   0.144E+00    0.134E+00
DAV:   3    -0.985391995036E+02    0.43813E-02   -0.15916E-02  7056   0.728E-01    0.395E-01
DAV:   4    -0.985396458766E+02   -0.44637E-03   -0.47309E-03  6640   0.352E-01    0.113E-01
DAV:   5    -0.985396759641E+02   -0.30088E-04   -0.17747E-04  7432   0.830E-02    0.448E-02
DAV:   6    -0.985396900963E+02   -0.14132E-04   -0.55125E-05  6640   0.378E-02    0.878E-03
DAV:   7    -0.985396887887E+02    0.13076E-05   -0.14859E-06  4808   0.738E-03
   1 F= -.98539689E+02 E0= -.98539689E+02  d E =-.118510E-19
  in kB      48.28155    48.28155    48.44214     0.00000     0.00000    -0.00000
  external pressure =       48.34 kB  Pullay stress =        0.00 kB

TbH3 at 5 GPa, as DFT relaxed it:
P63cm; a 6.234, b 6.234, c 6.471, α 90.0, β 90.0, γ 120.0
Tb 6c 0.670 0.670 0.751
H 6c 0.304 0.304 0.592
H 6c 0.356 0.356 0.909
H 2a 0.000 0.000 0.825
H 4b 0.333 0.667 0.698
Tb has 11 H at 2.11–2.50 Å.

VASP's OSZICAR for TbH3 at 5 GPa, and the stress from its OUTCAR, to which the script adds a correction for the finite basis (the Pulay stress):
       N       E                     dE             d eps       ncg     rms          rms(c)
DAV:   1    -0.264935546477E+03   -0.26494E+03   -0.26451E+00  1912   0.708E+00    0.291E+00
DAV:   2    -0.264944862707E+03   -0.93162E-02   -0.80799E-02  2304   0.997E-01    0.215E+00
DAV:   3    -0.264942270199E+03    0.25925E-02   -0.12705E-02  1996   0.386E-01    0.218E-01
DAV:   4    -0.264942549682E+03   -0.27948E-03   -0.42298E-04  2112   0.852E-02    0.905E-02
DAV:   5    -0.264942588266E+03   -0.38584E-04   -0.14552E-04  1980   0.471E-02    0.714E-02
DAV:   6    -0.264942568684E+03    0.19582E-04   -0.23145E-05  1832   0.185E-02    0.364E-02
DAV:   7    -0.264942562816E+03    0.58683E-05   -0.31552E-06  1108   0.737E-03
   1 F= -.26494256E+03 E0= -.26494255E+03  d E =-.232274E-04
  in kB      49.92902    49.92902    46.29812    -0.00000     0.00000     0.00000
  external pressure =       48.72 kB  Pullay stress =        0.00 kB
